# Phonons of V2Se2O9 in DFT: YbVPSe2NO13

Calculated with VASP (r²SCAN+rVV10) and phonopy.

## The displacements

| Run | Atom | Displacement (Å) | Energy above the undisplaced cell (meV) | Restoring force over displacement (eV/Å²) | Electronic steps |
| --- | --- | --- | --- | --- | --- |
| 1 | V 1 | 0.0000 −0.0200 0.0000 | 8.86 | 42.190 | 13 |
| 2 | V 1 | −0.0200 0.0000 −0.0001 | 7.88 | 38.518 | 40 |
| 3 | V 1 | 0.0040 0.0000 −0.0196 | 7.02 | 34.071 | 13 |
| 4 | V 5 | 0.0000 −0.0200 0.0000 | 8.12 | 39.725 | 13 |
| 5 | V 5 | −0.0200 0.0000 −0.0001 | 8.84 | 42.895 | 13 |
| 6 | V 5 | 0.0040 0.0000 −0.0196 | 7.16 | 34.637 | 13 |
| 7 | Se 9 | 0.0000 −0.0200 0.0000 | 6.54 | 31.674 | 13 |
| 8 | Se 9 | −0.0200 0.0000 −0.0001 | 6.23 | 29.912 | 13 |
| 9 | Se 9 | 0.0040 0.0000 −0.0196 | 6.72 | 31.725 | 13 |
| 10 | Se 13 | 0.0000 −0.0200 0.0000 | 5.85 | 27.357 | 13 |
| 11 | Se 13 | −0.0200 0.0000 −0.0001 | 6.29 | 29.527 | 13 |
| 12 | Se 13 | 0.0040 0.0000 −0.0196 | 7.12 | 34.175 | 13 |
| 13 | O 17 | 0.0000 −0.0200 0.0000 | 2.05 | 8.127 | 13 |
| 14 | O 17 | −0.0200 0.0000 −0.0001 | 2.10 | 8.980 | 13 |
| 15 | O 17 | 0.0040 0.0000 −0.0196 | 5.80 | 27.226 | 13 |
| 16 | O 21 | 0.0000 −0.0200 0.0000 | 5.17 | 23.963 | 13 |
| 17 | O 21 | −0.0200 0.0000 −0.0001 | 3.13 | 14.015 | 13 |
| 18 | O 21 | 0.0040 0.0000 −0.0196 | 1.62 | 6.694 | 13 |
| 19 | O 25 | 0.0000 −0.0200 0.0000 | 2.67 | 11.449 | 13 |
| 20 | O 25 | −0.0200 0.0000 −0.0001 | 2.96 | 13.429 | 13 |
| 21 | O 25 | 0.0040 0.0000 −0.0196 | 4.00 | 18.416 | 13 |
| 22 | O 29 | 0.0000 −0.0200 0.0000 | 5.46 | 26.588 | 13 |
| 23 | O 29 | −0.0200 0.0000 −0.0001 | 4.89 | 22.336 | 13 |
| 24 | O 29 | 0.0040 0.0000 −0.0196 | 2.42 | 10.358 | 13 |
| 25 | O 33 | 0.0000 −0.0200 0.0000 | 1.69 | 6.726 | 13 |
| 26 | O 33 | −0.0200 0.0000 −0.0001 | 5.45 | 25.744 | 13 |
| 27 | O 33 | 0.0040 0.0000 −0.0196 | 3.15 | 14.003 | 13 |
| 28 | O 37 | 0.0000 −0.0200 0.0000 | 5.58 | 26.858 | 13 |
| 29 | O 37 | −0.0200 0.0000 −0.0001 | 1.46 | 5.751 | 13 |
| 30 | O 37 | 0.0040 0.0000 −0.0196 | 2.46 | 10.710 | 13 |
| 31 | O 41 | 0.0000 −0.0200 0.0000 | 1.64 | 6.912 | 13 |
| 32 | O 41 | −0.0200 0.0000 −0.0001 | 1.86 | 7.576 | 13 |
| 33 | O 41 | 0.0040 0.0000 −0.0196 | 5.69 | 26.856 | 13 |
| 34 | O 45 | 0.0000 −0.0200 0.0000 | 2.18 | 8.980 | 13 |
| 35 | O 45 | −0.0200 0.0000 −0.0001 | 5.97 | 28.687 | 13 |
| 36 | O 45 | 0.0040 0.0000 −0.0196 | 1.59 | 6.200 | 13 |
| 37 | O 49 | 0.0000 −0.0200 0.0000 | 4.84 | 22.060 | 13 |
| 38 | O 49 | −0.0200 0.0000 −0.0001 | 5.54 | 26.062 | 13 |
| 39 | O 49 | 0.0040 0.0000 −0.0196 | 3.06 | 13.562 | 13 |
| 40 | V 1 | 0.0000 0.0200 0.0000 | 8.80 | 43.008 | 13 |
| 41 | V 1 | 0.0200 0.0000 0.0001 | 8.00 | 37.781 | 40 |
| 42 | V 1 | −0.0040 0.0000 0.0196 | 7.07 | 33.313 | 13 |
| 43 | V 5 | 0.0000 0.0200 0.0000 | 8.34 | 39.422 | 13 |
| 44 | V 5 | 0.0200 0.0000 0.0001 | 9.11 | 43.749 | 13 |
| 45 | V 5 | −0.0040 0.0000 0.0196 | 7.52 | 35.650 | 13 |
| 46 | Se 9 | 0.0000 0.0200 0.0000 | 6.33 | 29.513 | 13 |
| 47 | Se 9 | 0.0200 0.0000 0.0001 | 5.95 | 27.783 | 13 |
| 48 | Se 9 | −0.0040 0.0000 0.0196 | 6.98 | 33.598 | 13 |
| 49 | Se 13 | 0.0000 0.0200 0.0000 | 6.32 | 30.371 | 13 |
| 50 | Se 13 | 0.0200 0.0000 0.0001 | 6.78 | 32.719 | 13 |
| 51 | Se 13 | −0.0040 0.0000 0.0196 | 6.54 | 31.023 | 13 |
| 52 | O 17 | 0.0000 0.0200 0.0000 | 1.85 | 8.169 | 13 |
| 53 | O 17 | 0.0200 0.0000 0.0001 | 2.14 | 9.068 | 13 |
| 54 | O 17 | −0.0040 0.0000 0.0196 | 6.21 | 29.719 | 13 |
| 55 | O 21 | 0.0000 0.0200 0.0000 | 5.28 | 25.115 | 13 |
| 56 | O 21 | 0.0200 0.0000 0.0001 | 3.08 | 13.873 | 13 |
| 57 | O 21 | −0.0040 0.0000 0.0196 | 1.68 | 6.572 | 13 |
| 58 | O 25 | 0.0000 0.0200 0.0000 | 2.58 | 11.591 | 13 |
| 59 | O 25 | 0.0200 0.0000 0.0001 | 3.05 | 13.445 | 13 |
| 60 | O 25 | −0.0040 0.0000 0.0196 | 3.95 | 18.135 | 13 |
| 61 | O 29 | 0.0000 0.0200 0.0000 | 5.54 | 25.240 | 13 |
| 62 | O 29 | 0.0200 0.0000 0.0001 | 4.85 | 23.167 | 12 |
| 63 | O 29 | −0.0040 0.0000 0.0196 | 2.42 | 10.601 | 13 |
| 64 | O 33 | 0.0000 0.0200 0.0000 | 1.62 | 6.651 | 13 |
| 65 | O 33 | 0.0200 0.0000 0.0001 | 5.84 | 27.588 | 13 |
| 66 | O 33 | −0.0040 0.0000 0.0196 | 3.05 | 13.877 | 13 |
| 67 | O 37 | 0.0000 0.0200 0.0000 | 5.34 | 24.592 | 13 |
| 68 | O 37 | 0.0200 0.0000 0.0001 | 1.46 | 5.715 | 13 |
| 69 | O 37 | −0.0040 0.0000 0.0196 | 2.42 | 10.516 | 13 |
| 70 | O 41 | 0.0000 0.0200 0.0000 | 1.76 | 6.975 | 13 |
| 71 | O 41 | 0.0200 0.0000 0.0001 | 1.81 | 7.570 | 13 |
| 72 | O 41 | −0.0040 0.0000 0.0196 | 5.59 | 26.404 | 13 |
| 73 | O 45 | 0.0000 0.0200 0.0000 | 2.08 | 9.160 | 13 |
| 74 | O 45 | 0.0200 0.0000 0.0001 | 5.61 | 26.097 | 13 |
| 75 | O 45 | −0.0040 0.0000 0.0196 | 1.52 | 6.201 | 13 |
| 76 | O 49 | 0.0000 0.0200 0.0000 | 4.77 | 22.780 | 13 |
| 77 | O 49 | 0.0200 0.0000 0.0001 | 5.30 | 24.972 | 13 |
| 78 | O 49 | −0.0040 0.0000 0.0196 | 2.97 | 13.437 | 13 |

## The run that the report quotes

```
DAV:   7    -0.536766099400E+03    0.17061E-02   -0.65038E-03  8848   0.101E+00    0.107E-01
DAV:   8    -0.536766200923E+03   -0.10152E-03   -0.16587E-03  8904   0.256E-01    0.503E-02
DAV:   9    -0.536766236355E+03   -0.35432E-04   -0.41564E-04  8656   0.174E-01    0.408E-02
DAV:  10    -0.536766236004E+03    0.35106E-06   -0.11966E-04  8672   0.107E-01    0.242E-02
DAV:  11    -0.536766236654E+03   -0.65087E-06   -0.29793E-05  6888   0.401E-02    0.171E-02
DAV:  12    -0.536766234568E+03    0.20866E-05   -0.42229E-06  4144   0.262E-02    0.110E-02
DAV:  13    -0.536766233579E+03    0.98869E-06   -0.18599E-06  3784   0.210E-02
   1 F= -.53676623E+03 E0= -.53676623E+03  d E =-.114173E-19
```

```
  FREE ENERGIE OF THE ION-ELECTRON SYSTEM (eV)
  ---------------------------------------------------
  free  energy   TOTEN  =      -536.76623358 eV

  energy  without entropy=     -536.76623358  energy(sigma->0) =     -536.76623358
 POSITION                                       TOTAL-FORCE (eV/Angst)
 -----------------------------------------------------------------------------------
      2.06980     -5.62918    -13.40538        -0.033487     -0.002906     -0.017847
     -4.96352     -2.12625     -7.07628        -0.000391      0.003728      0.000091
     -6.34685     -1.37668     -0.26044         0.001873     -0.000980      0.009334
      0.68647     -4.87961     -6.58955        -0.001693     -0.004919     -0.011524
     -1.01175     -2.78444    -12.10657         0.101707     -0.007557     -0.025532
     -1.88196     -6.28737     -8.37509        -0.000303      0.003212     -0.003736
     -3.26530     -4.22142     -1.55926        -0.003676      0.003013      0.007232
     -2.39509     -0.71849     -5.29073         0.001060      0.000939     -0.003838
     -3.04987     -3.93656    -13.24420         0.076672     -0.039806      0.041809
      0.15615     -0.43363     -7.23745        -0.005935      0.002570     -0.011187
     -1.22718     -3.06930     -0.42162        -0.007460      0.002056     -0.000819
     -4.43321     -6.57223     -6.42837        -0.005633     -0.001852     -0.005703
      1.26934     -1.19416    -12.18029        -0.006596      0.001925      0.006060
     -4.16305     -4.69709     -8.30136        -0.003979     -0.006151      0.000322
     -5.54639     -5.81170     -1.48553         0.004394     -0.004843     -0.006919
     -0.11400     -2.30877     -5.36446         0.004736      0.007535     -0.001050
     -3.30843     -1.85877    -11.39846         0.036261      0.025152      0.000291
      0.41471     -5.36170     -9.08320        -0.007183      0.005130     -0.006163
     -0.96863     -5.14709     -2.26737        -0.019672     -0.006128     -0.010405
     -4.69176     -1.64416     -4.58263        -0.007059     -0.000065     -0.001444
      1.87249     -3.76236    -11.46750        -0.021086      0.029344     -0.002527
     -4.76620     -0.25943     -9.01416        -0.002026     -0.002204      0.001160
     -6.14954     -3.24350     -2.19833        -0.004212      0.022831     -0.018116
      0.48915     -6.74643     -4.65166        -0.000405     -0.002627     -0.004540
     -1.16777     -0.68090    -10.45791        -0.000146     -0.006865     -0.026169
     -1.72594     -4.18383    -10.02375         0.024821     -0.017933     -0.012649
     -3.10928     -6.32496     -3.20792        -0.004572      0.000093     -0.013887
     -2.55111     -2.82203     -3.64207        -0.000942      0.002136     -0.002814
     -3.30858     -5.66211    -11.40717         0.045460      0.037442     -0.011729
      0.41487     -2.15918     -9.07449        -0.012305      0.003722     -0.004194
     -0.96847     -1.34375     -2.25866        -0.010648     -0.004209     -0.001125
     -4.69192     -4.84668     -4.59133         0.000124     -0.003692     -0.001153
     -0.81222     -5.41039    -12.38210         0.507716     -0.417333     -0.209416
     -2.08150     -1.90746     -8.09955         0.001315      0.006522     -0.004690
     -3.46483     -1.59547     -1.28372        -0.003911     -0.003856      0.002100
     -2.19555     -5.09839     -5.56627         0.002357     -0.004198      0.000669
      2.29004     -2.32196    -12.61373         0.017219     -0.034380     -0.013435
     -5.18375     -5.82489     -7.86793         0.016444      0.003679      0.012366
     -6.56709     -4.68390     -1.05209         0.056230      0.019173      0.100439
      0.90670     -1.18097     -5.79790        -0.003637     -0.008059      0.008662
     -1.88804     -4.40451    -11.86061        -0.878681      0.383147      0.138454
     -0.98568     -0.90158     -8.62095         0.011439     -0.009274      0.032659
     -2.36901     -2.60135     -1.80512         0.014955      0.009326      0.004926
     -3.29137     -6.10428     -5.04487        -0.000363      0.006683      0.005883
     -1.79727     -1.25225    -11.92958        -0.076380      0.038699      0.023651
     -1.09645     -4.75518     -8.55208         0.016759     -0.014616      0.031842
     -2.47978     -5.75361     -1.73625         0.020524      0.001330     -0.006419
     -3.18060     -2.25068     -5.11375         0.001255     -0.001031      0.005256
      2.06430     -5.46805    -11.69964         0.140986     -0.004260      0.001900
     -4.95802     -1.96512     -8.78202         0.009790      0.000291     -0.003543
     -6.34135     -1.53781     -1.96619         0.010194     -0.013277     -0.006173
      0.68096     -5.04074     -4.88381        -0.001912      0.003344      0.013641
 -----------------------------------------------------------------------------------
    total drift:                                0.001962      0.001011      0.000211
```

## Frequencies at the wave vectors that the supercell holds, in THz

Further known sources of error: the phonons' missing dipole–dipole term.
